# The removal of an element for S1: Zn3BP3O12

Its self-consistent runs, the preliminary ones and those for corrections included. Energies and band edges depend on the cutoff and k-points, and different programs and functionals share no zero
| Program | Functional | Cutoff (eV) | Cell | Å³/atom | k-points | Energy (eV) | Pressure (GPa) | Largest force (eV/Å) |
| --- | --- | --- | --- | --- | --- | --- | --- | --- |
| VASP | r2scan+rvv10 (spin) | 500 | B2P6O24 | 13.838 | 7 | −253.81466 |  | 0.3949 |
| VASP | r2scan+rvv10 | 600 | B2P6O24 | 13.132 | 7 | −253.95026 | −0.018 | 0.0159 |
| VASP | r2scan+rvv10 (spin) | 500 | B2P6O24 | 13.212 | 8 | −249.55123 |  | 2.9611 |
| VASP | r2scan+rvv10 (spin) | 600 | B2P6O24 | 12.110 | 10 | −251.82783 | −0.496 | 0.3334 |
| VASP | r2scan+rvv10 (spin) | 600 | B2P6O24 | 12.088 | 11 | −251.87150 | −0.006 | 0.0104 |
| VASP | r2scan+rvv10 (spin) | 600 | B2P6O24 | 12.087 | 11 | −251.87158 | 0.014 | 0.0018 |
| VASP | r2scan+rvv10 | 600 | B2P6O24 | 13.132 | 18 | −253.94667 | −0.043 | 0.0174 |
| VASP | r2scan+rvv10 | 500 | B2P6O24 | 12.087 | 11 | −247.12435 |  | 1.5655 |
| VASP | r2scan+rvv10 (spin) | 500 | B2P6O24 | 12.087 | 11 | −251.81167 |  | 0.0191 |
| VASP | r2scan+rvv10 (spin) | 500 | B2P6O24 | 12.087 | 11 | −251.11298 |  | 0.8138 |
| VASP | r2scan+rvv10 (spin) | 500 | B2P6O24 | 12.087 | 11 | −251.47118 |  | 0.6001 |
| VASP | r2scan+rvv10 (spin) | 500 | B2P6O24 | 12.087 | 11 | −251.44582 |  | 0.7778 |
| VASP | r2scan+rvv10 (spin) | 500 | B2P6O24 | 12.087 | 11 | −251.41592 |  | 0.6665 |
| VASP | r2scan+rvv10 (spin) | 500 | B2P6O24 | 12.087 | 11 | −251.41671 |  | 0.4778 |
| VASP | r2scan+rvv10 (spin) | 500 | B2P6O24 | 12.087 | 11 | −251.54932 |  | 0.5572 |
| VASP | r2scan+rvv10 (spin) | 500 | B2P6O24 | 12.087 | 11 | −251.42911 |  | 0.5642 |
| VASP | r2scan+rvv10 (spin) | 600 | B2P6O24 | 12.090 | 22 | −251.87167 | −0.008 | 0.0045 |
| VASP | r2scan+rvv10 (spin) | 600 | B2P6O24 | 12.112 | 6 | −251.62287 | 0.002 | 0.0042 |
| VASP | r2scan+rvv10 (spin) | 600 | B2P6O24 | 12.184 | 6 | −251.57579 | 0.005 | 0.0047 |
| VASP | r2scan+rvv10 (spin) | 600 | B2P6O24 | 12.108 | 22 | −251.62276 | −0.010 | 0.0041 |
| VASP | r2scan+rvv10 (spin) | 600 | B2P6O24 | 12.198 | 22 | −251.57627 | 0.011 | 0.0056 |
| VASP | r2scan+rvv10 (spin) | 500 | B2P6O24 | 13.212 | 15 | −249.55327 |  | 2.9598 |
| VASP | r2scan+rvv10 (spin) | 500 | B2P6O24 | 13.212 | 15 | −248.73796 |  | 3.0560 |
| VASP | r2scan+rvv10 (spin) | 500 | B2P6O24 | 13.212 | 15 | −249.12857 |  | 2.9331 |
| VASP | r2scan+rvv10 (spin) | 500 | B2P6O24 | 13.212 | 15 | −249.55328 |  | 2.9609 |
| VASP | r2scan+rvv10 (spin) | 500 | O8 | 12.975 | 12 | −45.84282 |  | 0.6843 |
| VASP | r2scan+rvv10 (spin) | 600 | O8 | 16.454 | 12 | −46.56325 | 0.070 | 0.0352 |
| VASP | r2scan+rvv10 (spin) | 600 | O8 | 16.393 | 9 | −46.56359 | 0.007 | 0.0042 |
| VASP | r2scan+rvv10 | 500 | O8 | 16.393 | 9 | −40.87265 |  | 0.2181 |
| VASP | r2scan+rvv10 (spin) | 500 | O8 | 16.393 | 9 | −46.54343 |  | 0.1065 |
| VASP | r2scan+rvv10 (spin) | 500 | O8 | 16.393 | 9 | −46.54144 |  | 0.0978 |
| VASP | r2scan+rvv10 (spin) | 500 | O16 | 16.393 | 9 | −93.06973 |  | 0.0946 |
| VASP | r2scan+rvv10 (spin) | 500 | O16 | 16.393 | 10 | −93.08538 |  | 0.0902 |
| VASP | r2scan+rvv10 (spin) | 600 | O8 | 16.393 | 26 | −46.56325 | −0.108 | 0.0045 |
| VASP | r2scan+rvv10 (spin) | 500 | O8 | 12.975 | 24 | −45.84319 |  | 0.6848 |
| VASP | r2scan+rvv10 (spin) | 500 | O8 | 12.975 | 24 | −46.15198 |  | 0.6853 |
| VASP | r2scan+rvv10 (spin) | 500 | O16 | 12.975 | 22 | −92.15458 |  | 0.7489 |
| VASP | r2scan+rvv10 (spin) | 500 | P8O20 | 11.759 | 9 | −246.51676 |  | 0.1107 |
| VASP | r2scan+rvv10 | 600 | P8O20 | 11.276 | 6 | −246.65636 | 0.002 | 0.0133 |
| VASP | r2scan+rvv10 | 600 | P8O20 | 11.276 | 20 | −246.65506 | −0.039 | 0.0132 |
| VASP | r2scan+rvv10 (spin) | 500 | B1P1O4 | 10.578 | 14 | −54.27957 |  | 0.0778 |
| VASP | r2scan+rvv10 | 600 | B1P1O4 | 10.249 | 14 | −54.29818 | 0.011 | 0.0051 |
| VASP | r2scan+rvv10 | 600 | B1P1O4 | 10.249 | 48 | −54.29821 | −0.064 | 0.0052 |
| VASP | r2scan+rvv10 (spin) | 600 | B2P6O24 | 12.090 | 22 | −251.87166 | −0.031 | 0.0047 |
